# Phonons of CuAuI4 in DFT: SrCuHg3Au2I12

Calculated with VASP (r²SCAN+rVV10) and phonopy.

## The displacements

| Run | Atom | Displacement (Å) | Energy above the undisplaced cell (meV) | Restoring force over displacement (eV/Å²) | Electronic steps |
| --- | --- | --- | --- | --- | --- |
| 1 | Cu 1 | 0.0155 0.0126 −0.0001 | 0.86 | 3.077 | 24 |
| 2 | Cu 1 | 0.0011 0.0109 0.0167 | 0.76 | 2.626 | 23 |
| 3 | I 7 | 0.0155 0.0126 −0.0001 | 1.72 | 6.175 | 40 |
| 4 | I 7 | −0.0155 0.0126 0.0001 | 0.99 | 4.811 | 40 |
| 5 | I 7 | 0.0011 0.0109 0.0167 | 0.73 | 4.061 | 22 |
| 6 | I 13 | 0.0155 0.0126 −0.0001 | 1.03 | 4.712 | 20 |
| 7 | I 13 | −0.0155 0.0126 0.0001 | 0.96 | 3.534 | 19 |
| 8 | I 13 | 0.0011 0.0109 0.0167 | 1.86 | 7.031 | 24 |
| 9 | Au 31 | 0.0155 0.0126 −0.0001 | 2.44 | 12.122 | 23 |
| 10 | Au 31 | −0.0155 0.0126 0.0001 | 1.56 | 7.768 | 40 |
| 11 | Au 31 | 0.0011 0.0109 0.0167 | 0.93 | 4.662 | 25 |
| 12 | Cu 1 | −0.0155 −0.0126 0.0001 | 0.35 | 2.849 | 22 |
| 13 | Cu 1 | −0.0011 −0.0109 −0.0167 | 0.40 | 2.905 | 17 |
| 14 | I 7 | −0.0155 −0.0126 0.0001 | 0.69 | 5.772 | 40 |
| 15 | I 7 | 0.0155 −0.0126 −0.0001 | 0.98 | 4.941 | 42 |
| 16 | I 7 | −0.0011 −0.0109 −0.0167 | 0.93 | 4.383 | 25 |
| 17 | I 13 | −0.0155 −0.0126 0.0001 | 0.81 | 4.489 | 21 |
| 18 | I 13 | 0.0155 −0.0126 −0.0001 | 0.47 | 3.584 | 70 |
| 19 | I 13 | −0.0011 −0.0109 −0.0167 | 1.09 | 7.620 | 23 |
| 20 | Au 31 | −0.0155 −0.0126 0.0001 | 2.42 | 12.115 | 31 |
| 21 | Au 31 | 0.0155 −0.0126 −0.0001 | 1.55 | 7.759 | 40 |
| 22 | Au 31 | −0.0011 −0.0109 −0.0167 | 0.93 | 4.663 | 24 |

## The run that the report quotes

```
DAV:  17    -0.947850887893E+03    0.56604E-04   -0.88302E-04  6272   0.189E-01    0.131E-01
DAV:  18    -0.947850886800E+03    0.10925E-05   -0.82036E-05  4976   0.387E-02    0.135E-01
DAV:  19    -0.947850891324E+03   -0.45242E-05   -0.63574E-06  3048   0.208E-02    0.132E-01
DAV:  20    -0.947850850094E+03    0.41230E-04   -0.36654E-05  4320   0.597E-02    0.829E-02
DAV:  21    -0.947850838405E+03    0.11689E-04   -0.11741E-04  5232   0.560E-02    0.327E-02
DAV:  22    -0.947850841072E+03   -0.26672E-05   -0.32575E-05  5160   0.439E-02    0.298E-02
DAV:  23    -0.947850840928E+03    0.14424E-06   -0.24925E-06  2400   0.177E-02
   1 F= -.94785084E+03 E0= -.94784926E+03  d E =-.316991E-02
```

```
  FREE ENERGIE OF THE ION-ELECTRON SYSTEM (eV)
  ---------------------------------------------------
  free  energy   TOTEN  =      -947.85084093 eV

  energy  without entropy=     -947.84767102  energy(sigma->0) =     -947.84925597
 POSITION                                       TOTAL-FORCE (eV/Angst)
 -----------------------------------------------------------------------------------
     -1.92512      7.65787      2.62092         0.001952     -0.019747      0.000369
      6.45577      9.92968      2.56862         0.000974     -0.012819      0.003563
     -1.92512     12.20149      2.62092        -0.005109     -0.016451     -0.000023
      2.60552     12.78845      7.81046        -0.001391      0.022059      0.003582
      2.60552      8.24482      7.81046         0.002545      0.017726      0.000313
     -5.77537     10.51664      7.86277        -0.003373      0.016018      0.000068
      2.28358     14.26537      9.95603         0.072086     -0.000790      0.035432
      2.28358      9.72175      9.95603        -0.016854     -0.020908      0.021510
      2.28358     18.80900      9.95603        -0.018604     -0.021793      0.022126
      2.92746     14.26537      5.66489         0.018474     -0.021517     -0.022471
      2.92746      9.72175      5.66489         0.018019     -0.021187     -0.022118
     -5.45343     11.99356      5.71720         0.019617     -0.023605     -0.019975
      0.21857      7.28347      7.36801         0.005085     -0.011849     -0.015926
      0.21857     16.37072      7.36801         0.002505     -0.011328     -0.016992
      0.21857     11.82709      7.36801         0.005919     -0.010485     -0.015440
      4.99247     11.82709      8.25292        -0.004977     -0.010495      0.016818
     -3.38842     14.09891      8.30522        -0.004450     -0.011958      0.015538
     -3.38842      9.55528      8.30522         0.012422      0.017563     -0.019202
      0.46183     13.16285      3.06338        -0.006926      0.011541      0.013343
      0.46183      8.61922      3.06338        -0.004237      0.011103      0.014610
      0.46183      4.07560      3.06338        -0.003721      0.012436      0.014892
     -1.60319      6.18094      0.47535         0.019393      0.022325     -0.022633
     -1.60319      1.63732      0.47535         0.117056      0.043774     -0.006861
     -1.60319     10.72457      0.47535         0.017835      0.021431     -0.021658
     -2.24706      6.18094      4.76649        -0.018351      0.021971      0.022012
      6.13383      8.45276      4.71419        -0.017925      0.021852      0.021222
     -2.24706     10.72457      4.76649        -0.016729      0.019759      0.023704
     -4.31208      8.61922      2.17847         0.004763      0.011081     -0.015089
      4.06881     10.89104      2.12616         0.004782      0.012441     -0.013464
      4.06881      6.34741      2.12616         0.021888      0.039419     -0.047668
      4.20596      7.96396     -0.02625        -0.221580     -0.111571      0.028091
      4.19045      3.40772     -0.02615         0.000530      0.002125     -0.000200
     -4.19045      5.67953      0.02615         0.000851      0.002059     -0.000023
      0.34020      5.67953      5.21569        -0.001047     -0.000906      0.000933
      0.34020     14.76678      5.21569        -0.000048      0.001505      0.000819
      0.34020     10.22316      5.21569        -0.001373     -0.000777      0.000796
 -----------------------------------------------------------------------------------
    total drift:                                0.000246      0.000909     -0.000523
```

## Frequencies at the wave vectors that the supercell holds, in THz

(0.333, 0.333, 0.333): 0.77 0.92 0.94 1.06 1.16 1.22 1.31 1.35 1.50 1.69 1.70 1.74 1.88 2.03 2.16 2.26 2.36 2.42 2.54 2.58 3.13 3.33 3.40 3.46 3.48 3.49 3.56 3.59 4.08 4.09 4.54 4.60 5.11 5.15 5.34 5.36
